# Thermal conductivity of the lattice: LuTa3SeBr22, polymorph S6

The nominal charges in LuTa3SeBr22 are Lu +3, Ta +5, Se +4 and Br -1.

Thermal conductivity of the lattice of polymorph S6, from three-phonon and isotope scattering in the learned potential (phono3py, relaxation times, with the terms between branches)
| T (K) | Mean over directions (W/(m K)) | Share from coherence between branches |
| --- | --- | --- |
| 100 | 0.946 | 4% |
| 200 | 0.547 | 13% |
| 300 | 0.412 | 21% |
| 600 | 0.281 | 41% |
| 900 | 0.244 | 54% |

At 300 K, in W/(m K)
| Mean | Error bar | Along a | Along b | Along c | Mean with 30 nm grains |
| --- | --- | --- | --- | --- | --- |
| 0.41 | ±0.14 | 0.441 | 0.348 | 0.458 | 0.301 |

Sources of the error bar of S6, added in quadrature
| Source | Arithmetic | Change (W/(m K)) |
| --- | --- | --- |
| Mesh, carried on to an endless one | (0.412 − 0.370)/(∛(192/84) − 1) | 0.132 |
| Range of the constants | 0.335 − 0.370 | −0.035 |

Diffusivity κ/C and effusivity √(κC) of S6, from the mean conductivity and the harmonic heat capacity
| T (K) | κ (W/(m K)) | C (MJ/(m³ K)) | Diffusivity (mm²/s) | Effusivity (W √s/(m² K)) |
| --- | --- | --- | --- | --- |
| 100 | 0.946 | 1.03 | 0.916 | 990 |
| 300 | 0.412 | 1.30 | 0.317 | 730 |
| 600 | 0.281 | 1.34 | 0.210 | 610 |

The modes of S6 at 300 K, with medians weighted by the heat carried as particles
| Median frequency (THz) | Speed (km/s) | Lifetime (ps) | Mean free path (nm) |
| --- | --- | --- | --- |
| 0.5 | 1.18 | 9.5 | 11 |

Anharmonicity of S6
| T (K) | Width ÷ frequency, capped at 100%, mean by heat capacity | Heat capacity in overdamped modes | Anharmonic share of the rms force |
| --- | --- | --- | --- |
| 100 | 1.0% | 0.0% | 16% |
| 300 | 2.7% | 0.0% | 27% |
| 600 | 5.4% | 0.0% | 38% |

Limits and warnings
The bar is the mean's alone, and covers the mesh and the range of the third-order constants, but those constants weren't tested against DFT for S6. It doesn't cover the harmonic supercell's size, four-phonon scattering, the shift of frequencies with temperature or defects, which may matter more.
The formula for the coherence counts beating within one layer, chain or molecular unit as flow, even where no force joins that unit to the next. So it can overstate the conductivity across weak bonds, and with it the mean, which the bar doesn't cover.
In S6 a coarser mesh changes the value at 300 K by −10%, so it isn't converged to better than that.
With the force constants interpolated between the supercell's own wave vectors, S6 has imaginary modes down to 0.15i THz, which are left out of any sum that meets them. At q = (0, 1/8, −1/8) in the conventional cell's reciprocal axes, interpolation gives 0.15i THz, and a supercell that holds that wave vector gives 0.18 THz. So that mode is an artefact of the interpolation.
No separate long-range electric term is added to the phonons, so the splitting of longitudinal from transverse optical modes is missing at Γ and rough near it.
The values are for a perfect crystal, and assume that the phase survives at each temperature.

Wall time and hardware
The test of anharmonicity, the third-order constants and phono3py's three runs, in the learned potential, for S6 (27 atoms in the cell): 694 s on one H100 and 20 CPU cores, both shared with up to five other calculations.


